# Phonons of ZnO in DFT: Ce3Tl2Zn2O9

Calculated with VASP (r²SCAN+rVV10) and phonopy.

## The displacements

| Run | Atom | Displacement (Å) | Energy above the undisplaced cell (meV) | Restoring force over displacement (eV/Å²) | Electronic steps |
| --- | --- | --- | --- | --- | --- |
| 1 | O 1 | −0.0161 −0.0056 −0.0104 | 3.54 | 13.405 | 14 |
| 2 | O 1 | −0.0161 −0.0056 0.0104 | 3.39 | 12.952 | 12 |
| 3 | Zn 33 | −0.0161 −0.0056 −0.0104 | 3.04 | 10.856 | 14 |
| 4 | Zn 33 | −0.0161 −0.0056 0.0104 | 3.19 | 11.364 | 15 |
| 5 | O 1 | 0.0161 0.0056 0.0104 | 3.33 | 12.562 | 14 |
| 6 | O 1 | 0.0161 0.0056 −0.0104 | 3.49 | 12.979 | 5 |
| 7 | Zn 33 | 0.0161 0.0056 0.0104 | 3.09 | 11.565 | 15 |
| 8 | Zn 33 | 0.0161 0.0056 −0.0104 | 2.96 | 11.118 | 15 |

## The run that the report quotes

```
DAV:   8    -0.562523788449E+03    0.80387E-04   -0.10193E-03  8280   0.433E-01    0.334E-02
DAV:   9    -0.562523718235E+03    0.70213E-04   -0.33666E-04  7792   0.356E-01    0.108E-02
DAV:  10    -0.562523664768E+03    0.53467E-04   -0.10748E-04  6256   0.172E-01    0.969E-03
DAV:  11    -0.562523674831E+03   -0.10063E-04   -0.23461E-05  5920   0.943E-02    0.396E-03
DAV:  12    -0.562523680020E+03   -0.51886E-05   -0.86416E-07  3648   0.423E-02    0.230E-03
DAV:  13    -0.562523674232E+03    0.57874E-05   -0.82075E-07  3544   0.326E-02    0.196E-03
DAV:  14    -0.562523672682E+03    0.15504E-05   -0.16235E-06  3480   0.169E-02
   1 F= -.56252367E+03 E0= -.56252367E+03  d E =-.127296E-10
```

```
  FREE ENERGIE OF THE ION-ELECTRON SYSTEM (eV)
  ---------------------------------------------------
  free  energy   TOTEN  =      -562.52367268 eV

  energy  without entropy=     -562.52367268  energy(sigma->0) =     -562.52367268
 POSITION                                       TOTAL-FORCE (eV/Angst)
 -----------------------------------------------------------------------------------
     -8.09456     -0.93841     -4.58623         0.220215      0.079472      0.134315
    -12.92546     -3.73126      0.62289        -0.021079     -0.001607      0.003583
    -11.30978      4.66407     -4.57584        -0.002017     -0.001259      0.000969
     -8.07841      4.66407     -4.57584         0.001229      0.000657      0.001733
     -4.84705      4.66407     -4.57584        -0.002241     -0.003468      0.003314
     -9.69410      1.86563      0.62289         0.001976     -0.001227      0.001756
     -6.46273      1.86563      0.62289        -0.002931      0.000613      0.001564
     -9.69410      1.86563     -4.57584         0.001502      0.003825      0.005233
     -6.46273      1.86563     -4.57584        -0.008172     -0.013748      0.004377
    -11.30978     -0.93282      0.62289        -0.002584     -0.000923      0.001085
     -8.07841     -0.93282      0.62289         0.002161      0.000059     -0.000985
     -4.84705     -0.93282      0.62289        -0.003137     -0.002110      0.002049
     -3.23137      7.46252     -4.57584        -0.006839     -0.020227      0.006167
    -16.15683      1.86563     -4.57584         0.000453      0.006849      0.005099
    -11.30978     -0.93282     -4.57584        -0.024909      0.002826      0.006569
    -12.92546      1.86563     -4.57584        -0.002408      0.002488      0.003585
     -6.46273     -1.86563     -1.97647        -0.011052      0.007853     -0.012623
    -12.92546      3.73126     -1.97647        -0.003764     -0.001821      0.000774
     -9.69409      3.73126     -1.97647         0.002143     -0.002385      0.002542
     -6.46273      3.73126     -1.97647        -0.001069     -0.002208      0.002361
     -3.23136      3.73126     -1.97647        -0.001679      0.001692      0.001633
    -16.15682     -1.86563     -1.97647         0.003119      0.004574     -0.000219
    -12.92546     -1.86563     -1.97647        -0.001048     -0.001097      0.005980
     -8.07841      0.93282     -1.97647         0.003376     -0.012186     -0.009694
     -4.84705      0.93282     -1.97647        -0.005156     -0.001903     -0.000229
     -9.69409     -1.86563      3.22226        -0.010579     -0.007116     -0.022739
     -6.46273     -1.86563      3.22226         0.003641     -0.000052      0.004805
    -12.92546      3.73126     -7.17520        -0.001689     -0.000098      0.005450
     -9.69409      3.73126     -7.17520         0.001843      0.001216      0.003555
    -14.54114      0.93282     -1.97647        -0.001028      0.001078      0.003851
     -9.69409     -1.86563     -1.97647         0.004242      0.001573      0.003996
    -11.30978      0.93282     -1.97647         0.000011      0.000432      0.004179
     -8.07841     -0.93282     -2.60002        -0.003265     -0.005884     -0.059855
     -4.84705     -0.93282     -2.60002         0.013483     -0.000682      0.001924
    -11.30978      4.66407     -2.60002         0.006163      0.004558      0.000227
     -8.07841      4.66407     -2.60002         0.004379     -0.002022     -0.002488
     -4.84705      4.66407     -2.60002         0.007958     -0.002671     -0.003204
     -1.61568      4.66407     -2.60002         0.006202     -0.004476     -0.002342
    -14.54114     -0.93282     -2.60002         0.004600     -0.004394     -0.004054
     -9.69410      1.86563     -2.60002         0.001279     -0.000566     -0.005517
     -6.46273      1.86563     -2.60002         0.009982      0.000695      0.000787
     -3.23137      1.86563     -2.60002         0.013334     -0.005448      0.000638
     -8.07841     -0.93282      2.59871        -0.000763     -0.005146      0.003267
     -4.84705     -0.93282      2.59871         0.006129     -0.002920     -0.004633
    -11.30978      4.66407     -7.79875         0.005489     -0.002591     -0.009460
     -8.07841      4.66407     -7.79875         0.004997     -0.009092     -0.003436
    -11.30978     -0.93282     -2.60002         0.006484     -0.003003     -0.010781
    -12.92546      1.86563     -2.60002         0.007437     -0.002999     -0.003327
     -6.46273     -1.86563     -0.00066        -0.006050      0.004513      0.003224
     -4.84705      6.52970     -5.19939        -0.000524      0.006797     -0.001143
     -9.69409      3.73126     -0.00066        -0.012578      0.006102     -0.002462
     -6.46273      3.73126     -0.00066        -0.003756      0.002011     -0.002819
    -11.30978      0.93282     -5.19939        -0.003894     -0.003715     -0.002020
     -8.07841      0.93282     -5.19939        -0.013677     -0.010139     -0.004615
    -12.92546     -1.86563     -0.00066        -0.000690      0.007413     -0.007063
     -8.07841      0.93282     -0.00066        -0.005904      0.003263      0.002401
     -4.84705      0.93282     -0.00066         0.000593      0.006916     -0.000014
     -1.61568      0.93282     -0.00066        -0.108407     -0.054511     -0.043974
    -14.54114     -4.66407     -0.00066        -0.046108      0.019639      0.003817
    -12.92546      3.73126     -5.19939        -0.000715      0.000137     -0.005261
     -9.69409      3.73126     -5.19939        -0.007233      0.001860     -0.002981
     -6.46273      3.73126     -5.19939        -0.005413      0.007508     -0.004353
     -9.69409     -1.86563     -0.00066        -0.006160      0.003156     -0.001413
    -11.30978      0.93282     -0.00066        -0.005898      0.003916     -0.003110
 -----------------------------------------------------------------------------------
    total drift:                               -0.004099     -0.004782      0.038216
```

## Frequencies at the wave vectors that the supercell holds, in THz

(0.500, 0.500, 0.000): 2.47 3.68 3.88 4.98 7.06 7.77 13.21 13.24 14.51 14.92 16.20 16.53

(0.125, −0.375, 0.000): 2.77 2.86 4.05 5.13 5.89 7.30 12.60 13.27 14.37 15.32 15.63 16.82

(0.375, 0.375, 0.500): 2.86 2.86 4.75 4.75 7.75 7.75 13.37 13.37 15.12 15.12 16.22 16.22

(0.250, −0.250, 0.500): 2.88 2.88 3.48 3.48 6.47 6.47 13.29 13.29 13.61 13.61 16.64 16.64

(0.125, 0.125, 0.500): 2.97 2.97 3.36 3.36 6.14 6.14 13.20 13.20 13.52 13.52 16.63 16.63

(0.500, 0.000, 0.500): 3.21 3.21 3.38 3.38 8.02 8.02 13.72 13.72 13.90 13.90 16.57 16.57

(−0.250, −0.250, 0.000): 3.54 3.70 4.87 4.89 6.59 7.29 13.23 14.05 14.86 15.08 15.72 16.45

Further known sources of error: the phonons' missing dipole–dipole term.
